# More states and competing phases in DFT: GdTc4Pt12

DFT here is VASP in r²SCAN+rVV10.

TcPt3, as DFT relaxed it:
P4/mmm; a 2.729, b 2.729, c 7.947, α 90.0, β 90.0, γ 90.0
Tc 1c 0.500 0.500 0.000
Pt 2g 0.000 0.000 0.763
Pt 1d 0.500 0.500 0.500
Tc has 12 neighbours at 2.70–2.73 Å; Pt has 12 neighbours at 2.70–2.84 Å.

The relaxation of TcPt3 on the coarser k-mesh, printed by the script:
step   energy/eV  volume/Å³  force/(eV/Å)  pressure/GPa  cycles
   1  -179.88661     60.084        0.0393        -4.981      11
   2  -179.91072     58.908        0.0265         0.692      16
   3  -179.91162     59.039        0.0015         0.028      13
   4  -179.85906     59.039        0.1117         0.495      13
   5  -179.86202     59.179        0.0059        -0.029      14

VASP's OSZICAR for TcPt3, on the final 12×12×4 k-mesh:
       N       E                     dE             d eps       ncg     rms          rms(c)
DAV:   1    -0.179946668561E+03   -0.17995E+03   -0.10951E+00  9552   0.821E+00    0.970E+00
DAV:   2    -0.180009494024E+03   -0.62825E-01   -0.14872E+00 11144   0.700E+00    0.645E+00
DAV:   3    -0.179972615268E+03    0.36879E-01   -0.13581E+00 12264   0.799E+00    0.369E+00
DAV:   4    -0.179936138638E+03    0.36477E-01   -0.11065E+00 11752   0.580E+00    0.281E+00
DAV:   5    -0.179862683308E+03    0.73455E-01   -0.14839E-01 11328   0.274E+00    0.407E-01
DAV:   6    -0.179869199004E+03   -0.65157E-02   -0.12610E-02 11000   0.669E-01    0.382E-01
DAV:   7    -0.179869189249E+03    0.97547E-05   -0.64554E-04 10256   0.194E-01    0.264E-01
DAV:   8    -0.179869247290E+03   -0.58042E-04   -0.16227E-04  9384   0.889E-02    0.809E-02
DAV:   9    -0.179869215336E+03    0.31955E-04   -0.51496E-05  9680   0.565E-02    0.286E-02
DAV:  10    -0.179869212826E+03    0.25095E-05   -0.15173E-05  9624   0.241E-02    0.181E-02
DAV:  11    -0.179869213640E+03   -0.81385E-06   -0.13589E-06  5440   0.985E-03
   1 F= -.17986921E+03 E0= -.17986202E+03  d E =-.143818E-01

Gd2Pt7, as DFT relaxed it:
R-3m; a 5.365, b 5.365, c 39.442, α 90.0, β 90.0, γ 120.0
Gd 6c 0.667 0.333 0.284
Gd 6c 0.000 0.000 0.147
Pt 6c 0.667 0.333 0.056
Pt 6c 0.333 0.667 0.056
Pt 18h 0.502 0.498 0.112
Pt 9e 0.500 0.000 0.000
Pt 3b 0.333 0.667 0.167
Gd has 16 or 20 neighbours at 3.02–3.88 Å; Pt has 9 to 12 neighbours at 2.65–3.31 Å.

The relaxation of Gd2Pt7 on the coarser k-mesh, printed by the script:
step   energy/eV  volume/Å³  force/(eV/Å)  pressure/GPa  cycles
   1  -891.99647    332.217        0.1658        -2.633      24
   2  -892.05557    327.601        0.0204         0.083      16
   3  -892.05652    327.727        0.0028         0.068      20

VASP's OSZICAR for Gd2Pt7, on the final 7×7×3 k-mesh:
       N       E                     dE             d eps       ncg     rms          rms(c)
DAV:   1     0.780963290873E+04    0.78096E+04   -0.17957E+05 48998   0.285E+03
DAV:   2     0.666102391633E+03   -0.71435E+04   -0.66582E+04 41432   0.974E+02
DAV:   3    -0.813915207288E+03   -0.14800E+04   -0.13711E+04 38530   0.391E+02
DAV:   4    -0.105754377350E+04   -0.24363E+03   -0.19817E+03 45318   0.152E+02
DAV:   5    -0.108849066583E+04   -0.30947E+02   -0.28888E+02 58392   0.575E+01
DAV:   6    -0.109005530576E+04   -0.15646E+01   -0.15364E+01 67192   0.143E+01    0.346E+02
DAV:   7    -0.885940157679E+03    0.20412E+03   -0.96094E+01 49856   0.417E+01    0.232E+02
DAV:   8    -0.892126675872E+03   -0.61865E+01   -0.33219E+01 52664   0.485E+01    0.146E+02
DAV:   9    -0.891558366470E+03    0.56831E+00   -0.15247E+01 49576   0.199E+01    0.934E+01
DAV:  10    -0.891348154528E+03    0.21021E+00   -0.39146E+00 46000   0.925E+00    0.663E+01
DAV:  11    -0.891916987094E+03   -0.56883E+00   -0.23459E+00 54440   0.948E+00    0.292E+01
DAV:  12    -0.891949470945E+03   -0.32484E-01   -0.28870E-01 57664   0.230E+00    0.187E+01
DAV:  13    -0.892021193010E+03   -0.71722E-01   -0.31209E-01 50464   0.454E+00    0.131E+01
DAV:  14    -0.892025672721E+03   -0.44797E-02   -0.71271E-02 56296   0.101E+00    0.864E+00
DAV:  15    -0.892030005006E+03   -0.43323E-02   -0.20198E-02 55584   0.547E-01    0.229E+00
DAV:  16    -0.892030596418E+03   -0.59141E-03   -0.51160E-03 52328   0.323E-01    0.953E-01
DAV:  17    -0.892030570612E+03    0.25806E-04   -0.14340E-03 59704   0.192E-01    0.419E-01
DAV:  18    -0.892030664770E+03   -0.94158E-04   -0.38913E-04 60208   0.963E-02    0.182E-01
DAV:  19    -0.892030695789E+03   -0.31019E-04   -0.85564E-05 49576   0.338E-02    0.371E-01
DAV:  20    -0.892030692748E+03    0.30411E-05   -0.58743E-05 40936   0.307E-02    0.810E-02
DAV:  21    -0.892030697309E+03   -0.45612E-05   -0.11845E-05 23904   0.164E-02
   1 F= -.89203070E+03 E0= -.89199588E+03  d E =-.696272E-01  mag=    28.5624

Tc2Pt7, as DFT relaxed it:
C2/m; a 11.721, b 3.860, c 6.230, α 90.0, β 108.2, γ 90.0
Tc 4i 0.677 0.000 0.497
Pt 2c 0.000 0.000 0.500
Pt 4i 0.886 0.000 0.826
Pt 4i 0.719 0.500 0.822
Pt 4i 0.553 0.000 0.822
Tc has 12 neighbours at 2.57–2.84 Å; Pt has 12 neighbours at 2.63–2.89 Å.

The relaxation of Tc2Pt7 on the coarser k-mesh, printed by the script:
step   energy/eV  volume/Å³  force/(eV/Å)  pressure/GPa  cycles
   1  -410.79949    135.712        0.2267        -3.944      12
   2  -410.82919    133.686        0.0195         0.417      17
   3  -410.82955    133.873        0.0027         0.035      16

VASP's OSZICAR for Tc2Pt7, on the final 9×6×6 k-mesh:
       N       E                     dE             d eps       ncg     rms          rms(c)
DAV:   1    -0.411269153172E+03   -0.41127E+03   -0.32012E+00 36664   0.103E+01    0.165E+01
DAV:   2    -0.412428452389E+03   -0.11593E+01   -0.74218E+00 41136   0.149E+01    0.117E+01
DAV:   3    -0.410905701144E+03    0.15228E+01   -0.67028E+00 41680   0.154E+01    0.657E+00
DAV:   4    -0.410861663492E+03    0.44038E-01   -0.70229E-01 37668   0.495E+00    0.169E+00
DAV:   5    -0.410858377574E+03    0.32859E-02   -0.96665E-02 36024   0.217E+00    0.668E-01
DAV:   6    -0.410860296881E+03   -0.19193E-02   -0.18643E-02 36440   0.813E-01    0.437E-01
DAV:   7    -0.410859920977E+03    0.37590E-03   -0.25519E-03 32108   0.396E-01    0.340E-01
DAV:   8    -0.410859878029E+03    0.42948E-04   -0.45526E-04 34500   0.162E-01    0.212E-01
DAV:   9    -0.410859906506E+03   -0.28477E-04   -0.13263E-04 36768   0.717E-02    0.716E-02
DAV:  10    -0.410859904098E+03    0.24085E-05   -0.45515E-05 31040   0.598E-02    0.392E-02
DAV:  11    -0.410859897649E+03    0.64489E-05   -0.14288E-05 25040   0.273E-02    0.244E-02
DAV:  12    -0.410859895993E+03    0.16552E-05   -0.24976E-06 15384   0.139E-02
   1 F= -.41085990E+03 E0= -.41084056E+03  d E =-.386729E-01

Further known sources of error: the mesh of k-points or wave vectors.
